# Adsorption by DFT for S99: Fr3Pd5

Its self-consistent runs, the preliminary ones and those for corrections included. Energies and band edges depend on the cutoff and k-points, and different programs and functionals share no zero. A gap that is reported also takes in k-points off these meshes
| Program | Functional | Cutoff (eV) | Cell | Å³/atom | k-points | Energy (eV) | Band edges on its mesh (eV) | Pressure (GPa) | Largest force (eV/Å) |
| --- | --- | --- | --- | --- | --- | --- | --- | --- | --- |
| Our DFT code | r2scan+rvv10 | 500 | Fr6Pd10 | 34.414 | 8 | −158165.13211 |  | −0.066 | 0.0517 |
| Our DFT code | r2scan+rvv10 | 500 | Fr6Pd10 | 34.021 | 24 | −158165.18521 |  | 0.003 | 0.0043 |
| Our DFT code | r2scan+rvv10 | 500 | Fr6Pd10 | 34.021 | 50 | −158165.16929 |  | 0.024 | 0.0125 |
| Our DFT code | r2scan+rvv10 | 500 | Fr6Pd10 | 84.077 | 10 | −158164.47444 |  | −0.008 | 0.0173 |
| Our DFT code | r2scan+rvv10 | 500 | Fr12Pd20C1O2H1 | 74.735 | 4 | −317731.72017 |  | −0.067 | 0.7196 |
| Our DFT code | r2scan+rvv10 | 500 | Fr12Pd20C1O2H1 | 74.735 | 4 | −317731.71371 |  | −0.058 | 0.7215 |
| Our DFT code | r2scan+rvv10 | 500 | Fr12Pd20C1O2H1 | 74.735 | 4 | −317731.66964 |  | −0.064 | 0.7677 |
| Our DFT code | r2scan+rvv10 | 500 | Fr12Pd20C1O2H1 | 74.735 | 4 | −317731.69436 |  | −0.063 | 0.8393 |
| Our DFT code | r2scan+rvv10 | 500 | Fr12Pd20C1O2H1 | 74.735 | 4 | −317731.84761 |  | −0.043 | 0.1347 |
| Our DFT code | r2scan+rvv10 | 500 | Fr12Pd20C1O2H1 | 74.735 | 4 | −317731.84763 |  | −0.043 | 0.1343 |
| Our DFT code | r2scan+rvv10 | 500 | Fr12Pd20C1O2H1 | 74.735 | 4 | −317731.80197 |  | −0.056 | 0.1723 |
| Our DFT code | r2scan+rvv10 | 500 | Fr12Pd20C1O2H1 | 74.735 | 11 | −317731.94682 |  | −0.048 | 0.1010 |
| Our DFT code | r2scan+rvv10 | 500 | Fr12Pd20 | 84.077 | 9 | −316329.08919 |  | −0.012 | 0.0520 |
| Our DFT code | r2scan+rvv10 | 500 | Fr12Pd20O2C1H1 | 74.735 | 4 | −317733.59491 |  | −0.035 | 0.5059 |
| Our DFT code | r2scan+rvv10 | 500 | Fr12Pd20O2C1H1 | 74.735 | 4 | −317733.38847 |  | −0.061 | 0.4928 |
| Our DFT code | r2scan+rvv10 | 500 | Fr12Pd20O2C1H1 | 74.735 | 4 | −317733.40042 |  | −0.089 | 0.5180 |
| Our DFT code | r2scan+rvv10 | 500 | Fr12Pd20O2C1H1 | 74.735 | 4 | −317733.73556 |  | −0.048 | 0.1643 |
| Our DFT code | r2scan+rvv10 | 500 | Fr12Pd20O2C1H1 | 74.735 | 4 | −317733.58992 |  | −0.068 | 0.1575 |
| Our DFT code | r2scan+rvv10 | 500 | Fr12Pd20O2C1H1 | 74.735 | 11 | −317733.83390 |  | −0.054 | 0.1381 |
| Our DFT code | r2scan+rvv10 | 500 | O1C1 | 975.000 | 1 | −817.71846 | −9.3263 −1.5222 | 0.000 | 0.0030 |
| Our DFT code | r2scan+rvv10 | 500 | O1H2 | 650.000 | 1 | −599.93122 | −7.5152 −0.2824 | −0.000 | 0.0027 |
| Our DFT code | r2scan+rvv10 | 500 | H2 | 975.000 | 1 | −31.80139 | −10.7587 0.1264 | 0.000 | 0.0089 |
